# More states and competing phases in DFT: Rb3Er2Cl3O12

DFT here is VASP in r²SCAN+rVV10.

S16, as DFT relaxed it:
P1; a 6.250, b 6.299, c 20.771, α 88.5, β 83.9, γ 89.8
Rb 0.792 0.918 0.728
Rb 0.209 0.498 0.208
Rb 0.694 0.977 0.233
Rb 0.771 0.479 0.059
Rb 0.255 0.006 0.044
Rb 0.289 0.436 0.717
Er 0.226 0.921 0.836
Er 0.822 0.000 0.935
Er 0.251 0.497 0.918
Er 0.797 0.424 0.853
Cl 0.277 0.503 0.053
Cl 0.704 0.476 0.225
Cl 0.306 0.940 0.703
Cl 0.785 0.421 0.717
Cl 0.203 0.998 0.203
Cl 0.740 0.976 0.069
O 0.428 0.226 0.854
O 0.095 0.596 0.830
O 0.521 0.231 0.918
O 0.037 0.699 0.403
O 0.025 0.724 0.345
O 0.123 0.835 0.934
O 0.214 0.449 0.517
O 0.580 0.208 0.575
O 0.225 0.279 0.343
O 0.141 0.444 0.573
O 0.751 0.138 0.588
O 0.557 0.544 0.398
O 0.527 0.690 0.852
O 0.925 0.084 0.837
O 0.620 0.695 0.916
O 0.760 0.099 0.417
O 0.877 0.203 0.447
O 0.954 0.324 0.941
O 0.313 0.946 0.493
O 0.622 0.684 0.580
O 0.523 0.710 0.371
O 0.179 0.934 0.540
O 0.728 0.667 0.528
O 0.343 0.135 0.355
Rb has 1 to 4 O at 2.72–3.98 Å (uncounted ones from 3.31); Er has 5 or 6 O at 2.13–2.43 Å; O–O contacts of 1.21–1.50 Å.

The relaxation of S16 on the coarser k-mesh, printed by the script:
step   energy/eV  volume/Å³  force/(eV/Å)  pressure/GPa  cycles
   1  -466.44358    830.434        0.5805        -0.366       7
   2  -466.45534    815.238        0.5817        -0.091      33
   3  -466.52377    807.504        0.1115         0.133      26
   4  -466.53539    810.928        0.1003             0       5
   5  -466.53881    811.282        0.0567        -0.013      34
   6  -466.53862    811.282        0.0573        -0.023      31
   7   -466.5252    795.829        0.0422         0.328      31
   8  -466.54124    810.344        0.0242         0.089      18
   9  -466.53824     813.45        0.1348        -0.093      31
  10  -466.54326    812.795        0.0389        -0.068      38

VASP's OSZICAR for S16, on the final 4×4×1 k-mesh:
       N       E                     dE             d eps       ncg     rms          rms(c)
DAV:   1     0.497096510435E+04    0.49710E+04   -0.11097E+05  7910   0.165E+03
DAV:   2     0.772389727510E+03   -0.41986E+04   -0.39914E+04 10770   0.788E+02
DAV:   3    -0.335539102750E+03   -0.11079E+04   -0.10338E+04 13365   0.344E+02
DAV:   4    -0.531725776171E+03   -0.19619E+03   -0.18448E+03 14750   0.195E+02
DAV:   5    -0.562973251421E+03   -0.31247E+02   -0.28687E+02 14590   0.650E+01
DAV:   6    -0.571123519407E+03   -0.81503E+01   -0.76032E+01 14730   0.346E+01    0.430E+02
DAV:   7    -0.469107923561E+03    0.10202E+03   -0.14791E+02 13870   0.365E+01    0.663E+01
DAV:   8    -0.468684221790E+03    0.42370E+00   -0.28349E+01 14400   0.224E+01    0.524E+01
DAV:   9    -0.468363538603E+03    0.32068E+00   -0.75367E+00 14590   0.101E+01    0.700E+01
DAV:  10    -0.467333579711E+03    0.10300E+01   -0.35125E+00 13140   0.885E+00    0.317E+01
DAV:  11    -0.467082095502E+03    0.25148E+00   -0.29828E+00 14180   0.700E+00    0.764E+00
DAV:  12    -0.467020132412E+03    0.61963E-01   -0.42210E-01 14480   0.300E+00    0.493E+00
DAV:  13    -0.466985405630E+03    0.34727E-01   -0.84736E-02 14750   0.136E+00    0.392E+00
DAV:  14    -0.466903730933E+03    0.81675E-01   -0.63359E-02 13860   0.139E+00    0.451E+00
DAV:  15    -0.466840700085E+03    0.63031E-01   -0.52707E-02 14560   0.108E+00    0.394E+00
DAV:  16    -0.466785653344E+03    0.55047E-01   -0.15860E-02 14220   0.732E-01    0.211E+00
DAV:  17    -0.466727667859E+03    0.57985E-01   -0.17933E-02 14100   0.795E-01    0.870E-01
DAV:  18    -0.466674544473E+03    0.53123E-01   -0.21550E-02 14160   0.885E-01    0.206E+00
DAV:  19    -0.466651598087E+03    0.22946E-01   -0.18815E-02 14170   0.589E-01    0.189E+00
DAV:  20    -0.466629609888E+03    0.21988E-01   -0.88974E-03 13570   0.612E-01    0.516E-01
DAV:  21    -0.466611939122E+03    0.17671E-01   -0.14178E-02 13520   0.770E-01    0.390E-01
DAV:  22    -0.466607026624E+03    0.49125E-02   -0.13733E-02 14130   0.573E-01    0.609E-01
DAV:  23    -0.466607029936E+03   -0.33125E-05   -0.51769E-03 14230   0.253E-01    0.350E-01
DAV:  24    -0.466606902331E+03    0.12760E-03   -0.51322E-04 13990   0.997E-02    0.386E-01
DAV:  25    -0.466606530507E+03    0.37182E-03   -0.38461E-04 13670   0.130E-01    0.120E-01
DAV:  26    -0.466606468409E+03    0.62098E-04   -0.38837E-04 13730   0.760E-02    0.872E-02
DAV:  27    -0.466606417958E+03    0.50451E-04   -0.91057E-05 11300   0.743E-02    0.733E-02
DAV:  28    -0.466606410167E+03    0.77903E-05   -0.10980E-04 10400   0.469E-02
   1 F= -.46660641E+03 E0= -.46660641E+03  d E =-.415848E-05  mag=    16.0001

S689, as DFT relaxed it:
P1; a 6.475, b 6.639, c 17.109, α 88.1, β 79.4, γ 83.7
Rb 0.688 0.499 0.193
Rb 0.154 0.977 0.187
Rb 0.867 0.000 0.808
Rb 0.401 0.522 0.815
Rb 0.006 0.979 0.497
Rb 0.549 0.520 0.504
Er 0.433 0.963 0.660
Er 0.976 0.549 0.663
Er 0.122 0.536 0.341
Er 0.578 0.951 0.338
Cl 0.360 0.038 0.820
Cl 0.901 0.482 0.825
Cl 0.195 0.461 0.181
Cl 0.654 0.018 0.176
Cl 0.055 0.450 0.504
Cl 0.499 0.049 0.497
O 0.867 0.153 0.326
O 0.435 0.294 0.334
O 0.120 0.205 0.667
O 0.688 0.346 0.676
O 0.002 0.751 0.034
O 0.500 0.743 0.039
O 0.292 0.332 0.987
O 0.761 0.172 0.985
O 0.249 0.168 0.014
O 0.781 0.328 0.016
O 0.549 0.750 0.967
O 0.052 0.759 0.963
O 0.334 0.736 0.385
O 0.833 0.751 0.386
O 0.722 0.749 0.615
O 0.221 0.763 0.616
O 0.262 0.191 0.344
O 0.829 0.339 0.355
O 0.726 0.161 0.646
O 0.293 0.308 0.657
O 0.368 0.748 0.297
O 0.868 0.738 0.297
O 0.687 0.761 0.704
O 0.187 0.751 0.704
Rb has 7 O at 2.84–3.44 Å (uncounted ones from 3.54); Er has 7 O at 2.23–2.44 Å; O–O contacts of 1.21–1.49 Å.

The relaxation of S689 on the coarser k-mesh, printed by the script:
step   energy/eV  volume/Å³  force/(eV/Å)  pressure/GPa  cycles
   1  -465.74059    739.684         0.394        -0.655      25
   2  -465.77336    726.414        0.3907        -0.242       5
   3  -465.79008    714.235        0.3941          0.16      25
   4  -465.79979    719.994        0.2235         0.003      25
   5  -465.81247    721.399        0.2486        -0.063      42
   6  -465.81702    722.528        0.2419        -0.057       5
   7  -465.82291    718.439        0.1816         0.041      45
   8  -465.82285    718.026        0.1102          0.13      20
   9  -465.82418    721.837        0.1418        -0.077      30
  10  -465.82388    720.944        0.1448        -0.066      33
  11  -465.82494    717.788        0.1174         0.022      45
  12  -465.82636    718.569        0.0334         0.013      40

VASP's OSZICAR for S689, on the final 4×4×2 k-mesh:
       N       E                     dE             d eps       ncg     rms          rms(c)
DAV:   1     0.524766879303E+04    0.52477E+04   -0.11112E+05 15832   0.170E+03
DAV:   2     0.833502950859E+03   -0.44142E+04   -0.41901E+04 21328   0.826E+02
DAV:   3    -0.297208053194E+03   -0.11307E+04   -0.10509E+04 26984   0.374E+02
DAV:   4    -0.525925727648E+03   -0.22872E+03   -0.21720E+03 29184   0.206E+02
DAV:   5    -0.560633664009E+03   -0.34708E+02   -0.33076E+02 29320   0.655E+01
DAV:   6    -0.567630474846E+03   -0.69968E+01   -0.67742E+01 29320   0.340E+01    0.499E+02
DAV:   7    -0.466082420719E+03    0.10155E+03   -0.51057E+01 27424   0.283E+01    0.591E+01
DAV:   8    -0.466791045887E+03   -0.70863E+00   -0.48664E+01 28256   0.239E+01    0.486E+01
DAV:   9    -0.466005432937E+03    0.78561E+00   -0.13140E+01 27872   0.136E+01    0.801E+01
DAV:  10    -0.466955059027E+03   -0.94963E+00   -0.42452E+01 26688   0.174E+01    0.503E+01
DAV:  11    -0.465506188297E+03    0.14489E+01   -0.38598E+00 28288   0.910E+00    0.256E+01
DAV:  12    -0.466745780337E+03   -0.12396E+01   -0.31170E+01 26824   0.848E+00    0.184E+01
DAV:  13    -0.466197913503E+03    0.54787E+00   -0.11349E+00 27184   0.400E+00    0.173E+01
DAV:  14    -0.464735593948E+03    0.14623E+01   -0.53993E-01 27208   0.298E+00    0.115E+01
DAV:  15    -0.464785255814E+03   -0.49662E-01   -0.54128E+00 27824   0.281E+00    0.105E+01
DAV:  16    -0.465205111091E+03   -0.41986E+00   -0.22006E-01 26304   0.158E+00    0.989E+00
DAV:  17    -0.465947908738E+03   -0.74280E+00   -0.83248E-01 26064   0.476E+00    0.636E+00
DAV:  18    -0.466148615943E+03   -0.20071E+00   -0.58205E-01 28048   0.276E+00    0.533E+00
DAV:  19    -0.466096176508E+03    0.52439E-01   -0.79741E-02 27608   0.153E+00    0.436E+00
DAV:  20    -0.466047330851E+03    0.48846E-01   -0.91800E-02 26904   0.152E+00    0.277E+00
DAV:  21    -0.466001826748E+03    0.45504E-01   -0.69165E-02 28216   0.102E+00    0.235E+00
DAV:  22    -0.465933090265E+03    0.68736E-01   -0.64007E-02 26984   0.113E+00    0.210E+00
DAV:  23    -0.465905072866E+03    0.28017E-01   -0.44240E-02 28360   0.793E-01    0.191E+00
DAV:  24    -0.465885028573E+03    0.20044E-01   -0.23690E-02 27672   0.742E-01    0.147E+00
DAV:  25    -0.465875939369E+03    0.90892E-02   -0.35224E-02 26976   0.956E-01    0.957E-01
DAV:  26    -0.465869396495E+03    0.65429E-02   -0.25033E-02 28304   0.695E-01    0.115E+00
DAV:  27    -0.465863246752E+03    0.61497E-02   -0.11286E-02 27208   0.552E-01    0.127E+00
DAV:  28    -0.465861338319E+03    0.19084E-02   -0.10152E-02 27384   0.573E-01    0.859E-01
DAV:  29    -0.465860607991E+03    0.73033E-03   -0.59246E-03 27216   0.340E-01    0.315E-01
DAV:  30    -0.465860085725E+03    0.52227E-03   -0.16458E-03 28448   0.222E-01    0.287E-01
DAV:  31    -0.465859895817E+03    0.18991E-03   -0.81379E-04 27640   0.152E-01    0.213E-01
DAV:  32    -0.465859536147E+03    0.35967E-03   -0.68663E-04 26768   0.156E-01    0.833E-02
DAV:  33    -0.465859353326E+03    0.18282E-03   -0.65980E-04 27296   0.142E-01    0.800E-02
DAV:  34    -0.465859332263E+03    0.21064E-04   -0.27547E-04 27032   0.778E-02    0.766E-02
DAV:  35    -0.465859359439E+03   -0.27177E-04   -0.10402E-04 18848   0.600E-02    0.405E-02
DAV:  36    -0.465859336385E+03    0.23055E-04   -0.70613E-05 18552   0.482E-02    0.444E-02
DAV:  37    -0.465859314738E+03    0.21647E-04   -0.19778E-05 12856   0.412E-02    0.452E-02
DAV:  38    -0.465859288539E+03    0.26199E-04   -0.55043E-05 16960   0.609E-02    0.304E-02
DAV:  39    -0.465859285830E+03    0.27090E-05   -0.28773E-05 13488   0.383E-02
   1 F= -.46585929E+03 E0= -.46585929E+03  d E =-.126739E-05  mag=     8.0008
